# Excerpts of the magnetic runs: GdTc4Pt12

GdTc4Pt12 is treated as an alloy, with no charges.

Starting structure, polymorph F2 (state F2-1), from a relaxation in r²SCAN+rVV10 that didn't meet its tolerances
atoms  volume (Å³ an atom)
34     15.396

Our DFT code, linear response in r²SCAN+U, polymorph F2, in a first state, with U in = Gd 4.0 eV, cell repeated 2×1×1
Crystal: 68 atoms, lattice volume = 1046.959 Å³
Gd (atom 8 and its equivalents): n₀ = 7.0431, χ₀ = -0.0139 eV⁻¹, χ = -0.0132 eV⁻¹, U = 3.940 eV
Gd (atom 9 and its equivalents): n₀ = 7.0446, χ₀ = -0.0142 eV⁻¹, χ = -0.0135 eV⁻¹, U = 3.959 eV

Our DFT code, linear response in r²SCAN+U, polymorph F2, in the lowest state of the search below, with U in = Gd 4.0 eV, cell repeated 2×1×1
Crystal: 68 atoms, lattice volume = 1046.959 Å³
Gd (atom 8 and its equivalents): n₀ = 7.0431, χ₀ = -0.0139 eV⁻¹, χ = -0.0132 eV⁻¹, U = 3.934 eV
Gd (atom 9 and its equivalents): n₀ = 7.0446, χ₀ = -0.0142 eV⁻¹, χ = -0.0135 eV⁻¹, U = 3.955 eV

U by element, polymorph F2. The U used comes from the state before the last search, as the mean over that element's sites, and the last column is how far it moves when recalculated in that search's lowest state
element  U used (eV)  from                           change (eV)
Gd       4.0          not calculated: a trial value  no usable value

Occupation-matrix control in r²SCAN+U, polymorph F2, Gd with 7 electrons: 3 of 3 starts converged, and the lowest 3 end within 1 meV an ion of each other
above lowest (eV an ion)  gap (eV)  moments (μB)
0.0000                    0.00      Gd +7.02,+7.03

Our DFT code, U-ramping in r²SCAN+U, polymorph F2 (some columns)
ramp step   1: up U = 0.0000 eV  F+E_penalty+E_count = -362863.21855560 eV  (n_scf = 38, accepted)
ramp step   2: up U = 0.2500 eV  F+E_penalty+E_count = -362863.19527076 eV  (n_scf = 12, accepted)
ramp step   3: up U = 0.5000 eV  F+E_penalty+E_count = -362863.17289103 eV  (n_scf = 12, accepted)
ramp step   4: up U = 1.0000 eV  F+E_penalty+E_count = -362863.13065038 eV  (n_scf = 13, accepted)
ramp step   5: up U = 1.5000 eV  F+E_penalty+E_count = -362863.09147295 eV  (n_scf = 12, accepted)
ramp step   6: up U = 2.2500 eV  F+E_penalty+E_count = -362863.03777336 eV  (n_scf = 13, accepted)
ramp step   7: up U = 3.0000 eV  F+E_penalty+E_count = -362862.98936670 eV  (n_scf = 13, accepted)
ramp step   8: up U = 3.7500 eV  F+E_penalty+E_count = -362862.94551140 eV  (n_scf = 12, accepted)
ramp step   9: up U = 4.0000 eV  F+E_penalty+E_count = -362862.93179507 eV  (n_scf = 10, accepted)

The routes to the ground state at that U, polymorph F2. Each is named for its start, which the run is free to leave. The fillings tried have the nominal charge's count of electrons, or one within an electron of it. Where none of them beat the state that the search began with, an element's lowest filling is that state's
route                          E (eV)         gap (eV)  moments (μB)
lowest of all                  -362862.87675  0.0       Gd +7.02,+7.03
each element's lowest filling  -362862.87674  0.0       Gd +7.02,+7.03
Our code's search              -362862.87675  0.0       Gd +7.02,+7.03
U-ramping                      -362862.87675  0.0       Gd +7.02,+7.03

The state that goes on, after relaxation of the cell and atoms in r²SCAN+U+D4, polymorph F2
state      atoms  volume (Å³ an atom)  space group  E (eV)         gap (eV)  moments (μB)
filling 1  34     15.437               Pm           -362871.07175  0.0       Gd +7.03,+7.02

The primitive cell to which the supercells and wavevectors below refer, and its spins, polymorph F2
a =   0.0001  -3.8965  -0.0002  (Å; length 3.897)
b = -10.1567   0.0001  -0.0030  (Å; length 10.157)
c =   4.6782  -0.0006 -13.2606  (Å; length 14.062)
element  fractional position   moment (μB)
Gd       0.9993 0.0294 0.1491  +7.03
Gd       0.9992 0.9705 0.8506  +7.03

Collinear spin orders in r²SCAN+U, polymorph F2: the lowest 14 of 18, each against parallel spins in its own supercell (rows of the matrix on the primitive cell)
supercell    spins  above parallel (meV a primitive cell)  gap (eV)
200/010/001  uudd   -2.181                                 0.00
101/011/002  uudd   -1.881                                 0.00
110/020/001  uddu   -1.720                                 0.00
101/010/002  uddu   -1.685                                 0.00
101/010/002  uduu   -0.266                                 0.00
101/010/002  uudd   -0.232                                 0.00
200/010/001  uddu   -0.212                                 0.00
100/020/001  uddu   -0.191                                 0.00
100/011/002  uudd   -0.169                                 0.00
110/020/001  uudd   -0.011                                 0.00
100/010/002  uddu   -0.008                                 0.00
101/011/002  uddu   0.023                                  0.00
100/011/002  uuud   0.269                                  0.00
100/010/002  uuud   0.324                                  0.00

The order that is called the lowest from here on, polymorph F2
uudd in 200/010/001

Heisenberg fit, E = −Σ J s·s′ over pairs of unit spins within 10.75 Å, polymorph F2: 18 orders, rms energy 0.926 meV, rms miss of an order that is left out 0.178 meV
pair   distance (Å)  pairs a cell  J (meV)         error (meV)
Gd–Gd  3.90–3.90     2             -0.304          0.016
Gd–Gd  4.04–4.04     1             -0.316          0.037
Gd–Gd  5.61–5.61     2             0.280           0.016
Gd–Gd  7.79–7.79     2             not determined
Gd–Gd  8.78–8.78     2             not determined
Gd–Gd  10.08–10.08   1             not determined
Gd–Gd  10.16–10.16   3             not determined




Classical Monte Carlo on the fitted couplings, without anisotropy, polymorph F2. Those that aren't determined keep the damped fit's own values. The order parameter m is the root of the spins' share in their strongest wavevector, and the other columns are the largest cell's. χ is from the net moment's mean square with nothing subtracted, so in a cell with a net moment it grows with the cell
T (K)  m, 384 spins  m, 1728 spins  m, 4160 spins  C (k_B a spin)  χ (μB/T a spin)  net moment / saturation  wavevector
0.115  0.779         0.867          0.879          0.96            1.18             0.002                    0.5 0.5 0
0.153  0.838         0.761          0.841          0.94            1.05             0.002                    0.5 0.5 0
0.203  0.615         0.646          0.792          1.12            1                0.002                    0.5 0.5 0
0.269  0.509         0.568          0.673          0.95            1.07             0.002                    0.5 0.5 0
0.358  0.463         0.394          0.454          1.07            1.06             0.003                    0.5 0.4 0
0.475  0.460         0.342          0.363          1.00            1.15             0.003                    0.5 0.4 0
0.63   0.459         0.316          0.273          0.69            1.04             0.003                    0.5 0.5 0.25
0.836  0.465         0.277          0.240          1.05            1.05             0.004                    0.5 0.4 0
1.11   0.433         0.270          0.206          0.80            1.16             0.005                    0.5 0.3 0.125
1.47   0.411         0.248          0.191          1.13            1.11             0.005                    0.5 0.4 0.125
1.95   0.375         0.225          0.157          1.07            1.11             0.006                    0.5 0.1 0
2.42   0.351         0.200          0.137          1.49            1.2              0.007                    0.5 0.2 0.125
3.21   0.295         0.163          0.111          1.04            1.06             0.008                    0.5 0.3 0.125
4.25   0.243         0.131          0.090          0.94            1.2              0.010                    0.5 0.1 0.375
5.26   0.213         0.112          0.078          0.72            1.2              0.011                    0.5 0.4 0.25

Peaks in that Monte Carlo, polymorph F2
spins  peak of m's variance (K)  maximum of smoothed C (K)  its height (k_B a spin)
384    0.18                      2.78                       1.28
1728   0.28                      2.59                       1.21
4160   0.29                      2.42                       1.35
peak of m's variance for 8 sets of couplings drawn from the fit's errors, each cooled through half as many temperatures, 384 spins (K): 0.55, 0.25, 0.13, 0.82, 0.8, 0.17, 0.65, 0.83
their standard deviation (K): 0.3
m at the lowest temperature (0.115 K), from the smallest cell to the largest: 0.779, 0.867, 0.879
the largest cell's strongest wavevector at the 14 temperatures below the peak: 0.5 0.5 0 at 14
its highest m there: 0.879

The lowest order after its own relaxation in r²SCAN+U+D4, polymorph F2. A supercell has its own k-mesh, so this energy doesn't compare with the primitive cell's
state         atoms  volume (Å³ an atom)  space group  E (eV)         gap (eV)  moments (μB)
lowest order  68     15.437               Pm           -725742.14786  0.0       Gd +7.03,+7.03,-7.03,-7.03



Our DFT code, the lowest of the runs with spin–orbit coupling, polymorph F2. Fully relativistic potentials give this energy a zero of its own.
Magnetization: |M| = 0.0000 μB,  M = (+0.0000, -0.0000, -0.0000) μB
E sigma→0 (E₀):  -724346.183218 eV
--- Hubbard shell moments (per corrected site; Tr N in electrons; μ in μ_B) ---
  shell 0 (Gd): Tr N=7.0418  μ_S=(-0.0000, +6.9225, +0.0000)  μ_L=(+0.0000, +0.0184, +0.0000)  μ=(-0.0000, +6.9410, +0.0000)
  shell 1 (Gd): Tr N=7.0434  μ_S=(-0.0000, +6.9208, +0.0000)  μ_L=(-0.0000, +0.0189, +0.0000)  μ=(-0.0000, +6.9397, +0.0000)
  shell 2 (Gd): Tr N=7.0418  μ_S=(+0.0000, -6.9225, -0.0000)  μ_L=(-0.0000, -0.0184, -0.0000)  μ=(+0.0000, -6.9410, -0.0000)
  shell 3 (Gd): Tr N=7.0434  μ_S=(+0.0000, -6.9208, -0.0000)  μ_L=(+0.0000, -0.0189, -0.0000)  μ=(+0.0000, -6.9397, -0.0000)

On the structure relaxed in r2SCAN+D4 with a U on the f shells, polymorph F2 (68 atoms, Pm, 15.437 Å³ an atom). The gaps are between the points of a coarse k-mesh, and so are upper limits
method and order                                    E (eV)         gap (eV)  net moment (μB)  moments (μB)
r2SCAN+D4 with a U on the f shells, lowest order    -725742.07788  0.0       -0.0             Gd +7.03,+7.03,-7.03,-7.03
r2SCAN+D4 with a U on the f shells, parallel spins  -725742.07385  0.0       28.26            Gd +7.03,+7.03,+7.03,+7.03
HSE06+D4, lowest order                              -724999.17803  0.0       -5.47            Tc |m| 0.04 to 1.23 Gd +7.00,-1.02,-7.00,-3.02 Pt |m| 0.00 to 0.12
runs in which some moments turned over or changed size, to under a third, and which so ended in another state than they started in: the third row
runs in which an ion fell to a lower spin than it had in that relaxation, so that their energies don't compare spin orders: the third row

The lowest order's own cell after that relaxation, and its moments over 0.3 μB, polymorph F2
a =   0.0001  -7.7930  -0.0003  (Å; length 7.793)
b = -10.1567   0.0001  -0.0030  (Å; length 10.157)
c =   4.6782  -0.0006 -13.2606  (Å; length 14.062)
element  fractional position   moment (μB)
Gd       0.9997 0.0294 0.1491  +7.03
Gd       0.4996 0.9705 0.8506  +7.03
Gd       0.4997 0.0294 0.1491  -7.03
Gd       0.9996 0.9705 0.8506  -7.03

Our DFT code, HSE06+D4, polymorph F2: the lowest order once more, with slower mixing, since none of the final hybrid runs ended in it. It is on the structure that r²SCAN+U+D4 relaxed, at 500 eV and on a 3×2×2 k-mesh
Crystal: 68 atoms, lattice volume = 1049.713 Å³
Magnetization: -1.4477 μB (587.2761 up, 588.7239 down)
Absolute magnetization: 39.7854 μB (∫|ρ↑−ρ↓|, with the PAW one-centre terms)
E sigma→0 (E₀):  -725010.742614 eV
gap on that mesh (eV): 0.000
element  moment in r²SCAN+U (μB)  in HSE06 (μB)
Tc       -0.01                    -0.36
Tc       -0.00                    +1.10
Tc       -0.00                    -1.23
Tc       +0.03                    +0.45
Gd       +7.03                    +7.00
Gd       +7.03                    +7.00
Tc       +0.01                    -0.32
Tc       +0.00                    +1.10
Tc       +0.00                    -1.23
Tc       -0.03                    +0.38
Gd       -7.03                    -7.00
Gd       -7.03                    -7.00
this energy is below that of the earlier row "HSE06+D4, lowest order", so either that run had converged to an excited state, or this structure suits HSE06+D4 better than that row's does

Starting structure, polymorph F3 (state F3-1), from a relaxation in r²SCAN+rVV10 that didn't meet its tolerances
atoms  volume (Å³ an atom)
34     15.377

Our DFT code, linear response in r²SCAN+U, polymorph F3, in a first state, with U in = Gd 4.0 eV, cell repeated 2×1×1
Crystal: 68 atoms, lattice volume = 1045.648 Å³
Gd (atom 8 and its equivalents): n₀ = 7.0457, χ₀ = -0.0145 eV⁻¹, χ = -0.0137 eV⁻¹, U = 4.002 eV
Gd (atom 9 and its equivalents): n₀ = 7.0439, χ₀ = -0.0142 eV⁻¹, χ = -0.0134 eV⁻¹, U = 3.963 eV

Our DFT code, linear response in r²SCAN+U, polymorph F3, in the lowest state of the search below, with U in = Gd 4.0 eV, cell repeated 2×1×1
Crystal: 68 atoms, lattice volume = 1045.648 Å³
Gd (atom 8 and its equivalents): n₀ = 7.0457, χ₀ = -0.0145 eV⁻¹, χ = -0.0137 eV⁻¹, U = 4.002 eV
Gd (atom 9 and its equivalents): n₀ = 7.0439, χ₀ = -0.0142 eV⁻¹, χ = -0.0134 eV⁻¹, U = 3.963 eV

U by element, polymorph F3. The U used comes from the state before the last search, as the mean over that element's sites, and the last column is how far it moves when recalculated in that search's lowest state
element  U used (eV)  from                           change (eV)
Gd       4.0          not calculated: a trial value  no usable value

Occupation-matrix control in r²SCAN+U, polymorph F3, Gd with 7 electrons: 3 of 3 starts converged, and the lowest 3 end within 1 meV an ion of each other
above lowest (eV an ion)  gap (eV)  moments (μB)
0.0000                    0.00      Gd +7.03,+7.03

The routes to the ground state at that U, polymorph F3. Each is named for its start, which the run is free to leave. The fillings tried have the nominal charge's count of electrons, or one within an electron of it. Where none of them beat the state that the search began with, an element's lowest filling is that state's
route                          E (eV)         gap (eV)  moments (μB)
lowest of all                  -362862.64709  0.0       Gd +7.03,+7.03
each element's lowest filling  -362862.64709  0.0       Gd +7.03,+7.03
Our code's search              -362862.64704  0.0       Gd +7.03,+7.03
U-ramping                      not converged            none

The state that goes on, after relaxation of the cell and atoms in r²SCAN+U+D4, polymorph F3
state      atoms  volume (Å³ an atom)  space group  E (eV)         gap (eV)  moments (μB)
filling 1  34     15.427               Pm           -362867.24083  0.0       Gd +5.02,+7.03

The primitive cell to which the supercells and wavevectors below refer, and its spins, polymorph F3. An atom of Gd ended this relaxation with a far smaller moment than the search's lowest state has, so this is probably an excited state, and what is calculated from it is unreliable
a =  -0.0000  -3.9004  -0.0000  (Å; length 3.900)
b = -10.1532  -0.0001   0.0138  (Å; length 10.153)
c =   4.7919  -0.0001 -13.2514  (Å; length 14.091)
element  fractional position   moment (μB)
Gd       0.9993 0.1892 0.5214  +5.02
Gd       0.9993 0.7150 0.1639  +7.03



The lowest order after its own relaxation in r²SCAN+U+D4, polymorph F3. A supercell has its own k-mesh, so this energy doesn't compare with the primitive cell's
state         atoms  volume (Å³ an atom)  space group  E (eV)         gap (eV)  moments (μB)
lowest order  68     15.431               Pm           -725741.67246  0.0       Tc |m| 0.00 to 0.51 Gd +7.03,+7.03,+7.03,-7.03



Our DFT code, the lowest of the runs with spin–orbit coupling, polymorph F3. Fully relativistic potentials give this energy a zero of its own.
Magnetization: |M| = 13.9962 μB,  M = (+13.9962, -0.0000, +0.0052) μB
E sigma→0 (E₀):  -724345.648151 eV
--- Hubbard shell moments (per corrected site; Tr N in electrons; μ in μ_B) ---
  shell 0 (Gd): Tr N=7.0438  μ_S=(+6.9202, -0.0000, +0.0000)  μ_L=(+0.0188, -0.0000, +0.0002)  μ=(+6.9391, -0.0000, +0.0002)
  shell 1 (Gd): Tr N=7.0415  μ_S=(+6.9224, -0.0000, -0.0001)  μ_L=(+0.0176, -0.0000, -0.0006)  μ=(+6.9400, -0.0000, -0.0007)
  shell 2 (Gd): Tr N=7.0438  μ_S=(+6.9203, -0.0000, +0.0000)  μ_L=(+0.0188, +0.0000, +0.0002)  μ=(+6.9390, -0.0000, +0.0002)
  shell 3 (Gd): Tr N=7.0416  μ_S=(-6.9224, -0.0000, +0.0001)  μ_L=(-0.0176, +0.0000, +0.0006)  μ=(-6.9400, -0.0000, +0.0007)

On the structure relaxed in r2SCAN+D4 with a U on the f shells, polymorph F3 (68 atoms, Pm, 15.431 Å³ an atom). The gaps are between the points of a coarse k-mesh, and so are upper limits
method and order                                    E (eV)         gap (eV)  net moment (μB)  moments (μB)
r2SCAN+D4 with a U on the f shells, lowest order    -725741.62184  0.0       14.06            Tc |m| 0.00 to 0.56 Gd +7.03,+7.03,+7.03,-7.03
r2SCAN+D4 with a U on the f shells, parallel spins  -725741.62222  0.0       29.0             Tc |m| 0.00 to 0.53 Gd +7.03,+7.03,+7.03,+7.03
HSE06+D4, lowest order                              -725010.33343  0.0       13.98            Tc |m| 0.03 to 1.65 Gd +7.01,+7.01,+7.00,-7.01 Pt |m| 0.00 to 0.13


Starting structure, polymorph S260, from a relaxation in r²SCAN+rVV10 that didn't meet its tolerances
atoms  volume (Å³ an atom)
34     15.404

Our DFT code, linear response in r²SCAN+U, polymorph S260, in a first state, with U in = Gd 4.0 eV, cell repeated 2×1×1
Crystal: 68 atoms, lattice volume = 1047.469 Å³
Gd (atom 8 and its equivalents): n₀ = 7.0438, χ₀ = -0.0141 eV⁻¹, χ = -0.0133 eV⁻¹, U = 3.937 eV

Mean energy of the shell's filled levels (eV), polymorph S260, and the U at which r²SCAN+U meets HSE06: U in + (HSE06 − at U in) / (at U in + 1 − at U in)
element  measured from    HSE06   at U in  at U in + 1  U (eV)
Gd       the Fermi level  -6.434  -6.216   -6.745       4.41

Our DFT code, linear response in r²SCAN+U, polymorph S260, in the lowest state of the search below, with U in = Gd 4.41 eV, cell repeated 2×1×1
Crystal: 68 atoms, lattice volume = 1047.469 Å³
Gd (atom 8 and its equivalents): n₀ = 7.0415, χ₀ = -0.0130 eV⁻¹, χ = -0.0124 eV⁻¹, U = 3.863 eV

Mean energy of the shell's filled levels (eV), polymorph S260, and the U at which r²SCAN+U meets HSE06: U in + (HSE06 − at U in) / (at U in + 1 − at U in)
element  measured from    HSE06   at U in  at U in + 1  U (eV)
Gd       the Fermi level  -6.434  -6.434   -6.96        4.41

U by element, polymorph S260. The U used comes from the state before the last search, as the mean over that element's sites, and the last column is how far it moves when recalculated in that search's lowest state
element  U used (eV)  from              change (eV)
Gd       4.41         matched to HSE06  0.0

Occupation-matrix control in r²SCAN+U, polymorph S260, Gd with 7 electrons: 3 of 3 starts converged, and the lowest 3 end within 1 meV an ion of each other
above lowest (eV an ion)  gap (eV)  moments (μB)
0.0000                    0.00      Gd +7.03,+7.03

The routes to the ground state at that U, polymorph S260. Each is named for its start, which the run is free to leave. The fillings tried have the nominal charge's count of electrons, or one within an electron of it. Where none of them beat the state that the search began with, an element's lowest filling is that state's
route                          E (eV)         gap (eV)  moments (μB)
lowest of all                  -362862.49638  0.0       Gd +7.03,+7.03
each element's lowest filling  -362862.49638  0.0       Gd +7.03,+7.03
Our code's search              -362862.49638  0.0       Gd +7.03,+7.03
U-ramping                      not converged            none

The state that goes on, after relaxation of the cell and atoms in r²SCAN+U+D4, polymorph S260
state      atoms  volume (Å³ an atom)  space group  E (eV)         gap (eV)  moments (μB)
filling 1  34     15.443               C2/m         -362870.60172  0.0       Gd +7.03,+7.03

The primitive cell to which the supercells and wavevectors below refer, and its spins, polymorph S260
a =   0.0002  -3.9309   0.0009  (Å; length 3.931)
b =  -8.2077   1.9659  -0.0086  (Å; length 8.440)
c =   0.0067   0.0038 -16.2744  (Å; length 16.274)
element  fractional position   moment (μB)
Gd       0.0311 0.0632 0.6206  +7.03
Gd       0.9674 0.9365 0.3797  +7.03

Collinear spin orders in r²SCAN+U, polymorph S260: the lowest 13 of 13, each against parallel spins in its own supercell (rows of the matrix on the primitive cell)
supercell    spins  above parallel (meV a primitive cell)  gap (eV)
101/010/002  uudd   -2.157                                 0.00
110/020/001  uddu   -2.089                                 0.00
100/020/001  uddu   -0.533                                 0.00
100/011/002  uddu   -0.496                                 0.00
101/010/002  uuud   -0.380                                 0.00
101/010/002  uddu   -0.063                                 0.00
110/020/001  uudd   0.015                                  0.00
100/011/002  uuud   0.224                                  0.00
100/010/002  uuud   0.309                                  0.00
100/020/001  uudd   0.551                                  0.00
100/011/002  uudd   0.556                                  0.00
100/010/001  ud     0.754                                  0.00
100/010/002  uddu   0.760                                  0.00

The order that is called the lowest from here on, polymorph S260
uudd in 101/010/002

Orders of polymorph S260 that are left out of that ranking and of the fit
supercell    spins  above parallel (meV a primitive cell)  why
100/010/002  uudd   -0.276                                 It lies far off the others' fit, as when an f shell's orbitals turn.

Heisenberg fit, E = −Σ J s·s′ over pairs of unit spins within 13.0 Å, polymorph S260: 13 orders, rms energy 0.945 meV, rms miss of an order that is left out 0.054 meV
pair   distance (Å)  pairs a cell  J (meV)         error (meV)
Gd–Gd  3.93–3.93     2             -0.319          0.013
Gd–Gd  4.06–4.06     1             -0.299          0.033
Gd–Gd  5.65–5.65     2             0.375           0.013
Gd–Gd  7.86–7.86     2             not determined
Gd–Gd  8.40–8.40     2             not determined
Gd–Gd  8.44–8.44     4             -0.028          0.014
Gd–Gd  8.85–8.85     2             not determined
Gd–Gd  10.07–10.07   2             not determined
Gd–Gd  10.11–10.11   4             not determined
Gd–Gd  10.24–10.24   2             not determined
Gd–Gd  11.65–11.65   2             not determined
Gd–Gd  11.79–11.79   2             not determined
Gd–Gd  12.40–12.40   1             -0.001          0.008
Gd–Gd  12.47–12.47   2             not determined
Gd–Gd  12.78–12.78   2             not determined
Gd–Gd  12.80–12.80   4             not determined




Classical Monte Carlo on the fitted couplings, without anisotropy, polymorph S260. Those that aren't determined keep the damped fit's own values. The order parameter m is the root of the spins' share in their strongest wavevector, and the other columns are the largest cell's. χ is from the net moment's mean square with nothing subtracted, so in a cell with a net moment it grows with the cell
T (K)  m, 288 spins  m, 1152 spins  m, 3744 spins  C (k_B a spin)  χ (μB/T a spin)  net moment / saturation  wavevector
0.15   0.595         0.449          0.371          0.90            0.992            0.002                    0.5 0.417 0
0.199  0.568         0.441          0.364          0.79            0.968            0.002                    0.5 0.25 0
0.264  0.607         0.421          0.417          0.97            1.01             0.002                    0.5 0.083 0
0.351  0.537         0.380          0.279          0.90            0.883            0.003                    0.5 0.417 0
0.466  0.498         0.391          0.247          1.01            0.84             0.003                    0.5 0.167 0
0.618  0.539         0.335          0.244          0.96            0.919            0.003                    0.5 0.417 0

Peaks in that Monte Carlo, polymorph S260
spins  peak of m's variance (K)  maximum of smoothed C (K)  its height (k_B a spin)
288    0.32                      3.38                       1.34
1152   0.47                      2.21                       1.21
3744   0.25                      2.93                       1.23
peak of m's variance for 8 sets of couplings drawn from the fit's errors, each cooled through half as many temperatures, 288 spins (K): 0.31, 0.65, 0.19, 0.34, 0.66, 0.31, 0.35, 0.68
their standard deviation (K): 0.19
m at the lowest temperature (0.15 K), from the smallest cell to the largest: 0.595, 0.449, 0.371
the largest cell's strongest wavevector at the 8 temperatures below the peak: 0.5 0.417 0 at 4; 0.5 0.25 0 at 3; 0.5 0.083 0 at 1
its highest m there: 0.423, too low to establish an order with one wavevector

The lowest order after its own relaxation in r²SCAN+U+D4, polymorph S260. A supercell has its own k-mesh, so this energy doesn't compare with the primitive cell's
state         atoms  volume (Å³ an atom)  space group  E (eV)         gap (eV)  moments (μB)
lowest order  68     15.444               C2/m         -725741.20972  0.0       Gd +7.03,+7.03,-7.03,-7.03



Our DFT code, the lowest of the runs with spin–orbit coupling, polymorph S260. Fully relativistic potentials give this energy a zero of its own.
Magnetization: |M| = 0.0000 μB,  M = (-0.0000, -0.0000, +0.0000) μB
E sigma→0 (E₀):  -724345.311485 eV
--- Hubbard shell moments (per corrected site; Tr N in electrons; μ in μ_B) ---
  shell 0 (Gd): Tr N=7.0400  μ_S=(+6.3538, +2.2403, +1.6011)  μ_L=(+0.0164, +0.0058, +0.0042)  μ=(+6.3702, +2.2461, +1.6052)
  shell 1 (Gd): Tr N=7.0400  μ_S=(+6.3538, +2.2403, +1.6011)  μ_L=(+0.0164, +0.0058, +0.0042)  μ=(+6.3702, +2.2461, +1.6052)
  shell 2 (Gd): Tr N=7.0400  μ_S=(-6.3538, -2.2403, -1.6011)  μ_L=(-0.0164, -0.0058, -0.0042)  μ=(-6.3702, -2.2461, -1.6052)
  shell 3 (Gd): Tr N=7.0400  μ_S=(-6.3538, -2.2403, -1.6011)  μ_L=(-0.0164, -0.0058, -0.0042)  μ=(-6.3702, -2.2461, -1.6052)



